# HSE06 in a strained film for S8: In4TeCl16

Its self-consistent runs, the preliminary ones and those for corrections included. Energies and band edges depend on the cutoff and k-points, and different programs and functionals share no zero. A gap that is reported also takes in k-points off these meshes
| Program | Functional | Cutoff (eV) | Cell | Å³/atom | k-points | Energy (eV) | Band edges on its mesh (eV) | Pressure (GPa) | Largest force (eV/Å) |
| --- | --- | --- | --- | --- | --- | --- | --- | --- | --- |
| Our DFT code | r2scan+rvv10 | 500 | In8Te2Cl32 | 29.818 | 13 | −93568.44159 | 1.4263 4.7788 | 0.075 | 0.0018 |
| Our DFT code | r2scan+rvv10 | 500 | In8Te2Cl32 | 30.118 | 13 | −93568.44138 | 1.3270 4.7021 | 0.001 | 0.0005 |
| Our DFT code | r2scan+rvv10 | 500 | In8Te2Cl32 | 30.118 | 13 | −93568.43481 | 1.3165 4.6719 | −0.085 | 0.0012 |
| Our DFT code | r2scan+rvv10 | 500 | In8Te2Cl32 | 30.118 | 13 | −93568.43561 | 1.3383 4.6837 | −0.073 | 0.0011 |
| Our DFT code | r2scan+rvv10 | 500 | In8Te2Cl32 | 29.818 | 13 | −93568.43740 | 1.4263 4.7773 | 0.073 | 0.0008 |
| Our DFT code | r2scan+rvv10 | 500 | In8Te2Cl32 | 29.581 | 13 | −93568.42887 | 1.5059 4.8619 | 0.218 | 0.0002 |
| Our DFT code | r2scan+rvv10 | 500 | In8Te2Cl32 | 30.056 | 13 | −93568.43782 | 1.3475 4.6937 | −0.064 | 0.0010 |
| Our DFT code | hse06 | 500 | In8Te2Cl32 | 29.818 | 4 | −93389.81157 | 1.0673 5.0265 |  |  |
| Our DFT code | r2scan+rvv10 | 500 | In8Te2Cl32 | 29.581 | 6 | −93568.42885 | 1.5059 4.8982 |  |  |
| Our DFT code | r2scan+rvv10 | 500 | In8Te2Cl32 | 29.818 | 6 | −93568.44156 | 1.4263 4.8210 |  |  |
| Our DFT code | r2scan+rvv10 | 500 | In8Te2Cl32 | 30.056 | 6 | −93568.43781 | 1.3475 4.7436 |  |  |
| Our DFT code | hse06 | 500 | In8Te2Cl32 | 29.581 | 4 | −93389.73868 | 1.1509 5.1265 |  |  |
| Our DFT code | hse06 | 500 | In8Te2Cl32 | 29.818 | 4 | −93389.81605 | 1.0701 5.0488 |  |  |
| Our DFT code | hse06 | 500 | In8Te2Cl32 | 30.056 | 4 | −93389.87700 | 0.9900 4.9712 |  |  |
